# Powder patterns and thermal motion: SiMo3H22, polymorph S4

DFT here is VASP in r²SCAN+rVV10.

The nominal charges in SiMo3H22 are Si +4, Mo +6 and H -1.

Conventional cell of polymorph S4 in DFT, without thermal expansion
| Space group | a (Å) | b | c | α (°) | β | γ |
| --- | --- | --- | --- | --- | --- | --- |
| P1 | 2.931 | 5.047 | 38.253 | 90.2 | 92.0 | 90.0 |

Its highest X-ray peaks from 2θ = 3.1° to 70°, simulated for a wavelength of 1.5406 Å and lines 0.12° wide, each given by the reflection that adds the most at its top
| h k l | d (Å) | 2θ (°) | Peak's height (highest = 100) |
| --- | --- | --- | --- |
| 0 0 2 | 19.115 | 4.62 | 100 |
| 0 0 3 | 12.743 | 6.93 | 20 |
| 0 0 4 | 9.557 | 9.25 | 2 |
| 0 2 −1 | 2.519 | 35.62 | 2 |
| 1 1 −8 | 2.269 | 39.70 | 2 |
| 1 1 −9 | 2.207 | 40.85 | 2 |

Limits and warnings
Texture, absorption, anomalous scattering and diffuse scattering are left out.
The peaks' angles have no error bar, since the learned potential's relaxed structure is too far from DFT's for their lines to be compared.
No thermal factors or expansion could be calculated for S4, since too many of its interpolated phonons in the learned potential are imaginary.
Ordinary hydrogen gives neutrons a large incoherent background, and the deuteride's strengths would differ.
